# Phonons of Ti2XeO4 in DFT: TiXeO3

Calculated with VASP (r²SCAN+rVV10) and phonopy.

## The displacements

| Run | Atom | Displacement (Å) | Energy above the undisplaced cell (meV) | Restoring force over displacement (eV/Å²) | Electronic steps |
| --- | --- | --- | --- | --- | --- |
| 1 | O 1 | −0.0118 −0.0161 −0.0000 | 4.49 | 22.403 | 15 |
| 2 | O 1 | −0.0125 0.0156 −0.0000 | 1.65 | 8.167 | 15 |
| 3 | O 1 | −0.0036 0.0001 −0.0197 | 2.66 | 11.013 | 15 |
| 4 | O 7 | −0.0118 −0.0161 −0.0000 | 4.48 | 22.430 | 15 |
| 5 | O 7 | −0.0125 0.0156 −0.0000 | 1.63 | 8.176 | 15 |
| 6 | O 7 | −0.0036 0.0001 −0.0197 | 2.66 | 11.043 | 15 |
| 7 | O 13 | −0.0118 −0.0161 −0.0000 | 0.91 | 4.566 | 15 |
| 8 | O 13 | −0.0125 0.0156 −0.0000 | 4.48 | 22.445 | 15 |
| 9 | O 13 | −0.0036 0.0001 −0.0197 | 4.31 | 19.412 | 15 |
| 10 | O 19 | −0.0118 −0.0161 −0.0000 | 0.91 | 4.561 | 15 |
| 11 | O 19 | −0.0125 0.0156 −0.0000 | 4.49 | 22.442 | 15 |
| 12 | O 19 | −0.0036 0.0001 −0.0197 | 4.29 | 19.459 | 15 |
| 13 | O 25 | −0.0118 −0.0161 −0.0000 | 4.48 | 22.372 | 15 |
| 14 | O 25 | −0.0125 0.0156 −0.0000 | 1.61 | 8.169 | 15 |
| 15 | O 25 | −0.0036 0.0001 −0.0197 | 1.79 | 11.461 | 15 |
| 16 | O 31 | −0.0118 −0.0161 −0.0000 | 4.49 | 22.405 | 15 |
| 17 | O 31 | −0.0125 0.0156 −0.0000 | 1.64 | 8.176 | 15 |
| 18 | O 31 | −0.0036 0.0001 −0.0197 | 1.85 | 11.501 | 15 |
| 19 | O 37 | −0.0118 −0.0161 −0.0000 | 0.92 | 4.547 | 15 |
| 20 | O 37 | −0.0125 0.0156 −0.0000 | 4.51 | 22.468 | 15 |
| 21 | O 37 | −0.0036 0.0001 −0.0197 | 3.33 | 18.891 | 15 |
| 22 | O 43 | −0.0118 −0.0161 −0.0000 | 0.91 | 4.545 | 15 |
| 23 | O 43 | −0.0125 0.0156 −0.0000 | 4.48 | 22.464 | 15 |
| 24 | O 43 | −0.0036 0.0001 −0.0197 | 3.39 | 18.931 | 15 |
| 25 | Ti 49 | −0.0118 −0.0161 −0.0000 | 4.08 | 20.499 | 15 |
| 26 | Ti 49 | −0.0125 0.0156 −0.0000 | 6.62 | 33.041 | 15 |
| 27 | Ti 49 | −0.0036 0.0001 −0.0197 | 4.65 | 23.355 | 15 |
| 28 | Ti 55 | −0.0118 −0.0161 −0.0000 | 4.09 | 20.478 | 15 |
| 29 | Ti 55 | −0.0125 0.0156 −0.0000 | 6.61 | 33.046 | 15 |
| 30 | Ti 55 | −0.0036 0.0001 −0.0197 | 4.57 | 22.844 | 15 |
| 31 | Ti 61 | −0.0118 −0.0161 −0.0000 | 4.12 | 20.471 | 15 |
| 32 | Ti 61 | −0.0125 0.0156 −0.0000 | 6.61 | 33.047 | 15 |
| 33 | Ti 61 | −0.0036 0.0001 −0.0197 | 4.59 | 22.876 | 15 |
| 34 | Ti 67 | −0.0118 −0.0161 −0.0000 | 4.10 | 20.488 | 15 |
| 35 | Ti 67 | −0.0125 0.0156 −0.0000 | 6.61 | 33.050 | 15 |
| 36 | Ti 67 | −0.0036 0.0001 −0.0197 | 4.67 | 23.318 | 15 |
| 37 | Xe 73 | −0.0118 −0.0161 −0.0000 | 0.04 | 0.239 | 15 |
| 38 | Xe 73 | −0.0125 0.0156 −0.0000 | 0.08 | 0.343 | 15 |
| 39 | Xe 73 | −0.0036 0.0001 −0.0197 | 0.15 | 0.737 | 15 |
| 40 | Xe 79 | −0.0118 −0.0161 −0.0000 | 0.08 | 0.221 | 15 |
| 41 | Xe 79 | −0.0125 0.0156 −0.0000 | 0.07 | 0.347 | 15 |
| 42 | Xe 79 | −0.0036 0.0001 −0.0197 | 0.15 | 0.695 | 15 |
| 43 | O 1 | 0.0118 0.0161 0.0000 | 4.47 | 22.372 | 15 |
| 44 | O 1 | 0.0125 −0.0156 0.0000 | 1.65 | 8.172 | 15 |
| 45 | O 1 | 0.0036 −0.0001 0.0197 | 1.80 | 11.461 | 15 |
| 46 | O 7 | 0.0118 0.0161 0.0000 | 4.49 | 22.394 | 15 |
| 47 | O 7 | 0.0125 −0.0156 0.0000 | 1.64 | 8.175 | 15 |
| 48 | O 7 | 0.0036 −0.0001 0.0197 | 1.84 | 11.497 | 15 |
| 49 | O 13 | 0.0118 0.0161 0.0000 | 0.92 | 4.546 | 15 |
| 50 | O 13 | 0.0125 −0.0156 0.0000 | 4.50 | 22.472 | 15 |
| 51 | O 13 | 0.0036 −0.0001 0.0197 | 3.33 | 18.910 | 15 |
| 52 | O 19 | 0.0118 0.0161 0.0000 | 0.91 | 4.543 | 15 |
| 53 | O 19 | 0.0125 −0.0156 0.0000 | 4.49 | 22.463 | 15 |
| 54 | O 19 | 0.0036 −0.0001 0.0197 | 3.39 | 18.937 | 15 |
| 55 | O 25 | 0.0118 0.0161 0.0000 | 4.48 | 22.409 | 15 |
| 56 | O 25 | 0.0125 −0.0156 0.0000 | 1.64 | 8.170 | 15 |
| 57 | O 25 | 0.0036 −0.0001 0.0197 | 2.63 | 11.018 | 15 |
| 58 | O 31 | 0.0118 0.0161 0.0000 | 4.48 | 22.424 | 15 |
| 59 | O 31 | 0.0125 −0.0156 0.0000 | 1.63 | 8.175 | 15 |
| 60 | O 31 | 0.0036 −0.0001 0.0197 | 2.66 | 11.041 | 15 |
| 61 | O 37 | 0.0118 0.0161 0.0000 | 0.91 | 4.566 | 15 |
| 62 | O 37 | 0.0125 −0.0156 0.0000 | 4.47 | 22.447 | 15 |
| 63 | O 37 | 0.0036 −0.0001 0.0197 | 4.31 | 19.416 | 15 |
| 64 | O 43 | 0.0118 0.0161 0.0000 | 0.92 | 4.561 | 15 |
| 65 | O 43 | 0.0125 −0.0156 0.0000 | 4.49 | 22.439 | 15 |
| 66 | O 43 | 0.0036 −0.0001 0.0197 | 4.29 | 19.462 | 15 |
| 67 | Ti 49 | 0.0118 0.0161 0.0000 | 4.12 | 20.471 | 15 |
| 68 | Ti 49 | 0.0125 −0.0156 0.0000 | 6.60 | 33.040 | 15 |
| 69 | Ti 49 | 0.0036 −0.0001 0.0197 | 4.60 | 22.874 | 15 |
| 70 | Ti 55 | 0.0118 0.0161 0.0000 | 4.10 | 20.488 | 15 |
| 71 | Ti 55 | 0.0125 −0.0156 0.0000 | 6.61 | 33.067 | 16 |
| 72 | Ti 55 | 0.0036 −0.0001 0.0197 | 4.67 | 23.305 | 15 |
| 73 | Ti 61 | 0.0118 0.0161 0.0000 | 4.08 | 20.500 | 15 |
| 74 | Ti 61 | 0.0125 −0.0156 0.0000 | 6.62 | 33.048 | 15 |
| 75 | Ti 61 | 0.0036 −0.0001 0.0197 | 4.66 | 23.365 | 15 |
| 76 | Ti 67 | 0.0118 0.0161 0.0000 | 4.09 | 20.476 | 15 |
| 77 | Ti 67 | 0.0125 −0.0156 0.0000 | 6.61 | 33.055 | 16 |
| 78 | Ti 67 | 0.0036 −0.0001 0.0197 | 4.57 | 22.832 | 15 |
| 79 | Xe 73 | 0.0118 0.0161 0.0000 | 0.06 | 0.222 | 15 |
| 80 | Xe 73 | 0.0125 −0.0156 0.0000 | 0.06 | 0.347 | 15 |
| 81 | Xe 73 | 0.0036 −0.0001 0.0197 | 0.14 | 0.695 | 15 |
| 82 | Xe 79 | 0.0118 0.0161 0.0000 | 0.02 | 0.237 | 15 |
| 83 | Xe 79 | 0.0125 −0.0156 0.0000 | 0.08 | 0.342 | 15 |
| 84 | Xe 79 | 0.0036 −0.0001 0.0197 | 0.14 | 0.736 | 15 |

## The run that the report quotes

```
DAV:  10    -0.115211669461E+04    0.10151E-03   -0.43744E-03  1496   0.218E-01    0.951E-02
DAV:  11    -0.115211659095E+04    0.10366E-03   -0.94452E-04  1352   0.143E-01    0.519E-02
DAV:  12    -0.115211660152E+04   -0.10572E-04   -0.30297E-04  1360   0.530E-02    0.118E-02
DAV:  13    -0.115211662446E+04   -0.22940E-04   -0.61396E-05  1264   0.284E-02    0.903E-03
DAV:  14    -0.115211663790E+04   -0.13436E-04   -0.72166E-06   776   0.175E-02    0.547E-03
DAV:  15    -0.115211664052E+04   -0.26282E-05   -0.19765E-06   640   0.108E-02    0.396E-03
DAV:  16    -0.115211664244E+04   -0.19199E-05   -0.17128E-06   640   0.979E-03
   1 F= -.11521166E+04 E0= -.11521166E+04  d E =-.137415E-48
```

```
  FREE ENERGIE OF THE ION-ELECTRON SYSTEM (eV)
  ---------------------------------------------------
  free  energy   TOTEN  =     -1152.11664244 eV

  energy  without entropy=    -1152.11664244  energy(sigma->0) =    -1152.11664244
 POSITION                                       TOTAL-FORCE (eV/Angst)
 -----------------------------------------------------------------------------------
    -11.37531      2.39757     -6.91328        -0.000369      0.000134     -0.031355
     -6.61149      2.37469     -6.91123        -0.004401     -0.009008      0.018777
     -8.65983     -6.93028     -6.91244        -0.009686     -0.001118      0.021568
    -10.35114      7.05005     -6.91268         0.001070      0.005780      0.022227
    -12.39948     -2.25492     -6.91388         0.011855      0.002352      0.019269
     -7.63566     -2.27780     -6.91184        -0.013368      0.015419      0.033400
     -5.76577     -4.61549     -6.91076        -0.013052      0.015337      0.011090
     -8.48124      4.71236     -6.91160         0.012089      0.002557      0.024769
    -10.52958     -4.59262     -6.91280         0.001153      0.005915      0.021936
     -4.74160      0.03700     -6.91015        -0.009567     -0.001110      0.022511
    -14.26923      0.08274     -6.91425        -0.004373     -0.009078      0.025339
     -9.50541      0.05987     -6.91220         0.001375     -0.001973      0.074593
    -11.37679      2.39725     -4.28415         0.089643     -0.111376     -0.145181
     -6.61297      2.37438     -4.28210         0.002759     -0.008137      0.022048
     -8.66131     -6.93060     -4.28331        -0.007848      0.007462      0.020752
     -2.87333     -2.30098     -4.28066        -0.003532      0.007725      0.020796
    -12.40096     -2.25523     -4.28475         0.009968     -0.005234      0.022231
     -7.63714     -2.27811     -4.28271        -0.041457      0.053145      0.017845
    -14.27040      0.08267     -4.28540         0.002552     -0.008264      0.019095
     -9.50659      0.05979     -4.28335         0.103011     -0.127740      0.204267
     -4.74278      0.03692     -4.28130        -0.007888      0.006936      0.020965
     -5.76695     -4.61557     -4.28191        -0.041944      0.052372      0.023769
     -8.48242      4.71228     -4.28275         0.009690     -0.005438      0.019468
    -10.53076     -4.59269     -4.28395        -0.003576      0.007487      0.021298
    -11.88781      0.07127     -5.91418         0.027543     -0.032308     -0.021439
     -7.12400      0.04840     -5.91214        -0.033564     -0.014646     -0.009052
     -2.36019      0.02553     -5.91009        -0.005837     -0.001888     -0.023364
    -10.86364      4.72376     -5.91358         0.022117      0.028988     -0.034564
     -6.09983      4.70089     -5.91153         0.006267      0.002202     -0.020061
     -8.14817     -4.60409     -5.91274        -0.006177      0.006864     -0.021537
     -6.27848     -6.94166     -5.91236        -0.032744     -0.014742     -0.034470
     -8.99396      2.38618     -5.91320         0.027448     -0.032966     -0.021310
     -4.23014      2.36331     -5.91116        -0.005517     -0.002037     -0.020385
     -5.25431     -2.28918     -5.91176        -0.005967      0.006415     -0.022232
     -7.96979      7.03867     -5.91260         0.006531      0.001832     -0.023783
    -10.01813     -2.26630     -5.91381         0.022603      0.028953     -0.009304
    -10.86231      4.72404     -8.54270        -0.001587      0.008787     -0.023300
     -6.09850      4.70116     -8.54065         0.002512     -0.003217     -0.020404
     -8.14684     -4.60381     -8.54186        -0.013320      0.015910     -0.020776
     -2.35886      0.02580     -8.53921        -0.003133      0.002273     -0.021196
    -11.88648      0.07155     -8.54330         0.021521     -0.027357     -0.020777
     -7.12267      0.04868     -8.54125        -0.009551      0.003464     -0.018363
    -13.75652      2.40910     -8.54410        -0.010168      0.004246     -0.023225
     -8.99271      2.38622     -8.54205         0.020901     -0.026746     -0.020719
     -4.22890      2.36335     -8.54001        -0.003759      0.002966     -0.020312
     -5.25307     -2.28914     -8.54061        -0.013954      0.016342     -0.020443
     -7.96854      7.03871     -8.54145         0.002041     -0.002716     -0.020870
    -10.01688     -2.26626     -8.54266        -0.002014      0.009233     -0.018110
     -7.21241     -5.77273     -7.51783         0.025203     -0.015719      0.008428
     -9.92788      3.55511     -7.51867        -0.064654     -0.019437      0.032134
     -5.16407      3.53224     -7.51663         0.000788      0.000139     -0.004032
     -6.18824     -1.12025     -7.51723         0.025307     -0.015724     -0.008180
     -8.90371      8.20760     -7.51807         0.000749      0.000197      0.004792
    -10.95205     -1.09737     -7.51928        -0.065067     -0.019135     -0.031334
    -10.42850      1.21312     -5.30729        -0.413896      0.515881     -0.018477
     -5.67718      1.20587     -5.30525         0.021714      0.010884      0.004088
     -7.72552     -8.09911     -5.30646         0.021719      0.010464     -0.006592
     -9.41682      5.88123     -5.30670        -0.018004     -0.015791     -0.006629
    -11.46516     -3.42375     -5.30790        -0.018268     -0.015644      0.003712
     -6.70135     -3.44662     -5.30586         0.048210     -0.059344     -0.001369
    -12.31110      3.56625     -5.30815         0.127265     -0.157205      0.055692
     -7.54729      3.54337     -5.30610        -0.013076      0.012425      0.000070
     -9.59563     -5.76160     -5.30731         0.012447     -0.009796      0.000168
     -3.80765     -1.13199     -5.30466         0.012332     -0.009495     -0.002140
    -13.33527     -1.08624     -5.30875        -0.012653      0.013148     -0.002190
     -8.57146     -1.10912     -5.30671         0.129336     -0.161422     -0.058114
    -12.82217      1.24013     -7.52016         0.032003      0.056843      0.033478
     -8.05836      1.21725     -7.51812         0.031906      0.057398     -0.030854
     -3.29455      1.19438     -7.51607         0.010395     -0.000958      0.001231
     -4.31872     -3.45811     -7.51667         0.009713     -0.026684      0.009785
     -7.03419      5.86974     -7.51751        -0.011858     -0.000721      0.001436
     -9.08253     -3.43523     -7.51872         0.009764     -0.026827     -0.007638
     -6.28119     -6.94103     -1.46904         0.000409     -0.000123     -0.001015
     -8.99667      2.38682     -1.46989         0.000151      0.000010     -0.001043
     -4.23285      2.36394     -1.46784         0.000337     -0.000184     -0.001040
     -5.25702     -2.28855     -1.46844         0.000319     -0.000196     -0.001030
     -7.97250      7.03930     -1.46928         0.000292     -0.000187     -0.001048
    -10.02084     -2.26567     -1.47049         0.000237     -0.000271     -0.001072
     -5.76528     -4.61848    -11.35442         0.000107      0.000549      0.001131
     -8.48076      4.70937    -11.35526         0.000087      0.000557      0.001239
    -10.52910     -4.59561    -11.35647         0.000060      0.000641      0.001223
     -4.74111      0.03401    -11.35382         0.000099      0.000597      0.001209
    -14.26874      0.07975    -11.35791         0.000120      0.000573      0.001247
     -9.50493      0.05688    -11.35587         0.000116      0.000560      0.001256
 -----------------------------------------------------------------------------------
    total drift:                                0.000179      0.000176      0.000264
```

## Frequencies at the wave vectors that the supercell holds, in THz

(0.333, 0.333, 0.000): 0.50 0.59 0.68 0.94 1.07 1.31 2.71 3.21 3.23 4.68 6.07 6.09 6.55 6.57 6.67 7.18 7.19 7.28 8.00 9.09 9.09 10.16 10.21 10.59 11.22 11.23 13.26 13.84 14.90 14.95 14.99 15.11 17.33 17.33 20.28 20.34 20.55 20.56 22.65 23.14 23.14 23.37

(0.000, 0.500, 0.000): 0.59 0.61 0.64 0.64 1.25 1.25 3.81 3.81 4.68 4.69 6.30 6.30 6.49 6.49 6.73 6.73 7.33 7.34 9.35 9.36 10.22 10.22 10.61 10.61 10.77 10.77 13.11 13.12 13.54 13.55 16.07 16.07 17.95 17.95 19.99 19.99 20.03 20.03 22.99 23.00 25.16 25.17

(−0.333, 0.167, 0.000): 0.59 0.60 0.61 0.66 1.24 1.25 3.05 3.89 4.72 4.95 5.55 6.40 6.43 6.89 6.94 7.01 7.05 7.26 7.95 8.32 10.19 10.22 10.33 11.12 12.23 12.30 12.67 13.15 13.60 13.96 14.70 16.90 17.42 18.96 19.84 19.85 19.96 20.19 22.04 23.65 24.37 25.51

Further known sources of error: the phonons' missing dipole–dipole term.
